# The study of a defect for S1: Na5SbO

Its self-consistent runs, the preliminary ones and those for corrections included. Energies and band edges depend on the cutoff and k-points, and different programs and functionals share no zero. A gap that is reported also takes in k-points off these meshes
| Program | Functional | Cutoff (eV) | Cell | Å³/atom | k-points | Energy (eV) | Band edges on its mesh (eV) | Pressure (GPa) | Largest force (eV/Å) |
| --- | --- | --- | --- | --- | --- | --- | --- | --- | --- |
| Our DFT code | r2scan+rvv10 | 500 | Na20Sb4O4 | 21.218 | 8 | −58040.26262 | 4.0935 5.4451 | 0.156 | 0.0263 |
| Our DFT code | r2scan+rvv10 | 500 | Na20Sb4O4 | 21.327 | 8 | −58040.27099 | 4.0509 5.3952 | 0.001 | 0.0063 |
| Our DFT code | r2scan+rvv10 | 500 | Na20Sb4O4 | 21.327 | 22 | −58040.27802 | 4.0499 5.3948 | 0.005 | 0.0061 |
| Our DFT code | r2scan (the frozen core as stored) | 500 | Na20Sb4O4 | 21.327 | 8 | −58057.98421 | 4.0734 5.4518 | 0.387 | 0.0066 |
| Our DFT code | r2scan (the frozen core as stored) | 500 | Na20Sb4O4 | 21.327 | 22 | −58057.99091 | 4.0725 5.4514 | 0.391 | 0.0066 |
| Our DFT code | r2scan (the frozen core as stored) | 500 | Na20Sb4O4 | 21.327 | 22 | −58057.99091 | 4.0725 5.4514 |  |  |
| Our DFT code | hse06 (the frozen core as stored) | 500 | Na20Sb4O4 | 21.327 | 6 | −57966.96697 | 3.8461 5.3072 |  |  |
| Our DFT code | r2scan (the frozen core as stored) | 500 | Na20Sb4O4 | 21.327 | 16 | −58057.98980 | 4.0726 5.4515 | 0.390 | 0.0065 |
| VASP | r2scan | 420 | Na20Sb4O4 | 21.327 | 16 | −223.58425 |  | −0.239 | 0.0337 |
| VASP | r2scan+rvv10 | 420 | Na20Sb4O4 | 21.327 | 16 | −216.66300 |  | −0.625 | 0.0356 |
| Our DFT code | r2scan | 500 | Na20Sb4O4 | 21.327 | 8 | −58057.98404 | 4.0733 5.4522 | 0.390 | 0.0069 |
| Our DFT code | r2scan | 500 | Na20Sb4O4 | 21.327 | 22 | −58057.99074 | 4.0724 5.4518 | 0.393 | 0.0068 |
| Our DFT code | r2scan | 500 | Na20Sb4O4 | 21.327 | 8 | −58057.98404 | 4.0733 5.4522 |  |  |
| Our DFT code | r2scan | 500 | Na20Sb4O4 | 21.327 | 20 | −58057.98962 | 4.0726 5.4519 |  |  |
| VASP | r2scan+rvv10 | 420 | Mg2 | 22.578 | 105 | −8.04282 |  | −0.419 | 0.0000 |
| VASP | r2scan+rvv10 | 420 | Na1 | 37.656 | 56 | −3.27982 |  | −0.263 | 0.0000 |
| VASP | r2scan+rvv10 | 420 | Sb2 | 31.584 | 111 | −51.07742 |  | −0.519 | 0.0882 |
| Our DFT code | r2scan+rvv10 (spin) | 500 | Na2O1 | 13.767 | 16 | −3546.14759 | 3.3025 5.8900 | −0.272 | 0.0000 |
| Our DFT code | r2scan+rvv10 | 500 | Na2O1 | 13.767 | 10 | −3546.14734 | 3.2957 5.8901 | −0.273 | 0.0000 |
| Our DFT code | r2scan+rvv10 | 500 | Na2O1 | 13.767 | 45 | −3546.14764 | 3.3050 5.8900 | −0.272 | 0.0000 |
| Our DFT code | r2scan+rvv10 (spin) | 500 | Na6Sb2 | 29.037 | 10 | −21927.91295 | 3.5775 4.5339 | −0.222 | 0.0157 |
| Our DFT code | r2scan+rvv10 | 500 | Na6Sb2 | 29.037 | 10 | −21927.91295 | 3.5775 4.5339 | −0.222 | 0.0157 |
| Our DFT code | r2scan+rvv10 | 500 | Na6Sb2 | 29.037 | 24 | −21927.92115 | 3.5744 4.5331 | −0.222 | 0.0160 |
| Our DFT code | r2scan+rvv10 (spin) | 500 | Mg1O1 | 9.263 | 29 | −2497.66820 | 7.8104 13.4803 | −0.597 | 0.0000 |
| Our DFT code | r2scan+rvv10 | 500 | Mg1O1 | 9.231 | 20 | −2497.66830 | 7.8540 13.5599 | −0.006 | 0.0000 |
| Our DFT code | r2scan+rvv10 | 500 | Mg1O1 | 9.231 | 73 | −2497.66835 | 7.8538 13.5598 | −0.006 | 0.0000 |
| Our DFT code | r2scan+rvv10 (spin) | 500 | Na12Mg2O8 | 13.071 | 9 | −26271.87034 | 3.7789 6.5855 | −0.825 | 0.1713 |
| Our DFT code | r2scan+rvv10 | 500 | Na12Mg2O8 | 12.905 | 9 | −26271.88884 | 3.8919 6.7307 | 0.068 | 0.0335 |
| Our DFT code | r2scan+rvv10 | 500 | Na12Mg2O8 | 12.905 | 20 | −26271.88909 | 3.8918 6.7307 | 0.069 | 0.0335 |

Its other runs
| Program | Run | Functional | Cutoff or basis | Atoms | k-mesh | Charge | Energy (eV) | Levels round the gap (eV) |
| --- | --- | --- | --- | --- | --- | --- | --- | --- |
| VASP | supercell | pbesol | 300 eV | 112 | one point |  | −356.13918 | 1.937 1.988 3.660 3.860 |
| VASP | supercell | pbesol | 300 eV | 112 | one point | +1 | −359.22577 | 1.954 1.996 3.485 3.757 |
| VASP | supercell | pbesol | 300 eV | 112 | one point | +1 | −360.07871 | 1.951 2.006 3.651 3.835 |
| VASP | supercell | pbesol | 300 eV | 112 | one point | +1 | −359.53770 | 1.943 2.002 3.608 3.846 |
| VASP | supercell | pbesol | 300 eV | 112 | one point | -1 | −352.81077 | 1.991 3.618 3.798 3.957 |
| VASP | supercell | pbesol | 300 eV | 112 | one point | -1 | −352.81357 | 1.991 3.617 3.797 3.958 |
| VASP | supercell | pbesol | 300 eV | 112 | one point | -1 | −352.80684 | 1.991 3.617 3.797 3.957 |
| VASP | supercell | pbesol | 300 eV | 112 | one point | -1 | −352.81095 | 1.990 3.616 3.797 3.958 |
| VASP | supercell | pbesol | 300 eV | 112 | one point | -1 | −352.80171 | 1.991 3.616 3.796 3.955 |
| VASP | supercell | pbesol | 300 eV | 112 | one point |  | −356.44939 | 1.996 3.612 3.798 3.944; 1.951 2.002 3.655 3.832 |
| VASP | supercell | pbesol | 300 eV | 112 | one point |  | −356.44650 | 1.996 3.614 3.799 3.947; 1.952 2.002 3.656 3.833 |
| VASP | supercell | r2scan+rvv10 | 420 eV | 112 | one point |  | −866.69235 | 1.460 1.509 3.675 3.852 |
| VASP | supercell | r2scan+rvv10 | 420 eV | 112 | one point | +1 | −870.69316 | 1.487 1.538 3.670 3.841 |
